# A molecule's splitting by DFT for F1-1: SrLi2ThO4

Its self-consistent runs, the preliminary ones and those for corrections included. Energies and band edges depend on the cutoff and k-points, and different programs and functionals share no zero. A gap that is reported also takes in k-points off these meshes
| Program | Functional | Cutoff (eV) | Cell | Å³/atom | k-points | Energy (eV) | Band edges on its mesh (eV) | Pressure (GPa) | Largest force (eV/Å) |
| --- | --- | --- | --- | --- | --- | --- | --- | --- | --- |
| Our DFT code | r2scan | 500 | Li4Sr2Th2O8 | 12.860 | 26 | −38996.18295 | 8.1917 12.8028 | 0.835 | 0.0310 |
| Our DFT code | r2scan | 500 | Li4Sr2Th2O8 | 13.009 | 26 | −38996.19246 | 8.0462 12.6058 | −0.004 | 0.0113 |
| Our DFT code | r2scan | 500 | Li4Sr2Th2O8 | 13.009 | 101 | −38996.19249 | 8.0462 12.6058 | −0.004 | 0.0113 |
| Our DFT code | r2scan | 500 | Li8O16Sr4Th4 | 35.008 | 5 | −77987.30962 | 0.4353 3.6285 | −0.205 | 0.0172 |
| Our DFT code | r2scan | 500 | O1H2 | 650.000 | 1 | −600.36901 | −7.5538 −0.3217 | 0.000 | 0.0192 |
| Our DFT code | r2scan | 500 | Li8O17Sr4Th4H2 | 32.007 | 5 | −78588.69384 | 0.3290 3.4913 | −0.237 | 0.2622 |
| Our DFT code | r2scan | 500 | Li8O16Sr4Th4 | 35.008 | 5 | −77987.30963 | 0.4352 3.6285 | −0.206 | 0.0172 |
| Our DFT code | r2scan | 500 | Li8O17Sr4Th4H2 | 32.007 | 5 | −78588.62883 | 0.2140 3.4682 | −0.099 | 0.1589 |
| Our DFT code | r2scan | 500 | Li8O17Sr4Th4H2 | 32.007 | 5 | −78588.63916 | 0.2471 3.4953 | −0.120 | 0.1508 |
| Our DFT code | r2scan | 500 | Li8O17Sr4Th4H2 | 32.007 | 5 | −78588.62558 | 0.2576 3.4594 | 0.002 | 0.4482 |
| Our DFT code | r2scan | 500 | Li8O17Sr4Th4H2 | 32.007 | 5 | −78588.37264 | 0.1735 3.4021 | −0.123 | 0.3837 |
| Our DFT code | r2scan | 500 | Li8O17Sr4Th4H2 | 32.007 | 5 | −78588.70017 | 0.3019 3.4960 | −0.347 | 0.8271 |
| Our DFT code | r2scan | 500 | Li8O17Sr4Th4H2 | 32.007 | 5 | −78588.70610 | 0.3179 3.5264 | −0.303 | 0.2430 |
| Our DFT code | r2scan | 500 | Li8O17Sr4Th4H2 | 32.007 | 5 | −78588.70853 | 0.3169 3.5116 | −0.296 | 0.2254 |
| Our DFT code | r2scan | 500 | Li8O17Sr4Th4H2 | 32.007 | 5 | −78588.70910 | 0.3142 3.5107 | −0.299 | 0.2204 |
| Our DFT code | r2scan | 500 | Li8O17Sr4Th4H2 | 32.007 | 5 | −78588.70919 | 0.3146 3.5092 | −0.297 | 0.2230 |
| Our DFT code | r2scan | 500 | Li8O17Sr4Th4H2 | 32.007 | 5 | −78588.72483 | 0.2304 3.3786 | −0.241 | 0.3674 |
| Our DFT code | r2scan | 500 | Li8O17Sr4Th4H2 | 32.007 | 5 | −78588.75851 | 0.1971 3.3105 | −0.195 | 0.3544 |
| Our DFT code | r2scan | 500 | Li8O17Sr4Th4H2 | 32.007 | 5 | −78588.78903 | 0.1690 3.3282 | −0.255 | 0.5190 |
| Our DFT code | r2scan | 500 | Li8O17Sr4Th4H2 | 32.007 | 5 | −78588.84077 | 0.1655 3.3573 | −0.247 | 1.5845 |
| Our DFT code | r2scan | 500 | Li8O17Sr4Th4H2 | 32.007 | 5 | −78588.99972 | 0.1972 3.3875 | −0.394 | 1.0805 |
| Our DFT code | r2scan | 500 | Li8O17Sr4Th4H2 | 32.007 | 5 | −78588.63688 | 0.3300 3.5867 | −0.017 | 0.3393 |
| Our DFT code | r2scan | 500 | Li8O17Sr4Th4H2 | 32.007 | 5 | −78588.63856 | 0.3080 3.5606 | −0.025 | 0.3814 |
| Our DFT code | r2scan | 500 | Li8O17Sr4Th4H2 | 32.007 | 5 | −78588.65669 | 0.2767 3.5283 | −0.016 | 0.3924 |
| Our DFT code | r2scan | 500 | Li8O17Sr4Th4H2 | 32.007 | 5 | −78588.69645 | 0.1953 3.3769 | 0.042 | 0.5173 |
| Our DFT code | r2scan | 500 | Li8O17Sr4Th4H2 | 32.007 | 5 | −78588.80971 | 0.2196 3.4127 | 0.154 | 0.4662 |
| Our DFT code | r2scan | 500 | Li8O17Sr4Th4H2 | 32.007 | 5 | −78588.79432 | 0.2722 3.4548 | 0.188 | 0.4292 |
| Our DFT code | r2scan | 500 | Li8O17Sr4Th4H2 | 32.007 | 5 | −78588.75640 | 0.2878 3.4319 | 0.186 | 0.8498 |
| Our DFT code | r2scan | 500 | Li8O17Sr4Th4H2 | 32.007 | 5 | −78588.75961 | 0.2847 3.4106 | 0.202 | 0.4420 |
| Our DFT code | r2scan | 500 | Li8O17Sr4Th4H2 | 32.007 | 5 | −78588.76423 | 0.2752 3.3690 | 0.158 | 0.4572 |
| Our DFT code | r2scan | 500 | Li8O17Sr4Th4H2 | 32.007 | 5 | −78588.77380 | 0.2975 3.3446 | 0.134 | 0.4983 |
| Our DFT code | r2scan | 500 | Li8O17Sr4Th4H2 | 32.007 | 5 | −78588.78843 | 0.2952 3.3609 | 0.147 | 0.5029 |
| Our DFT code | r2scan | 500 | Li8O17Sr4Th4H2 | 32.007 | 5 | −78588.78609 | 0.2932 3.3444 | 0.147 | 0.5319 |
| Our DFT code | r2scan | 500 | Li8O17Sr4Th4H2 | 32.007 | 5 | −78588.63795 | 0.3420 3.5954 | −0.152 | 0.1600 |
| Our DFT code | r2scan | 500 | Li8O17Sr4Th4H2 | 32.007 | 5 | −78588.61758 | 0.4071 3.6559 | −0.092 | 0.8030 |
| Our DFT code | r2scan | 500 | Li8O17Sr4Th4H2 | 32.007 | 5 | −78588.63345 | 0.3208 3.5716 | −0.233 | 0.1491 |
| Our DFT code | r2scan | 500 | Li8O17Sr4Th4H2 | 32.007 | 5 | −78588.62496 | 0.3304 3.5785 | −0.278 | 0.2821 |
| Our DFT code | r2scan | 500 | Li8O17Sr4Th4H2 | 32.007 | 5 | −78588.61976 | 0.3524 3.5986 | −0.295 | 0.1895 |
| Our DFT code | r2scan | 500 | Li8O17Sr4Th4H2 | 32.007 | 5 | −78587.70307 | 0.8057 3.2142 | −0.218 | 0.2553 |
| Our DFT code | r2scan | 500 | Li8O17Sr4Th4H2 | 32.007 | 5 | −78587.71542 | 0.9363 3.0351 | −0.213 | 0.3834 |
| Our DFT code | r2scan | 500 | Li8O17Sr4Th4H2 | 32.007 | 5 | −78587.75035 | 0.9598 3.0070 | −0.255 | 0.3948 |
| Our DFT code | r2scan | 500 | Li8O17Sr4Th4H2 | 32.007 | 5 | −78587.80429 | 0.9818 2.9810 | −0.308 | 0.3921 |
| Our DFT code | r2scan | 500 | Li8O17Sr4Th4H2 | 32.007 | 5 | −78587.89213 | 1.0196 2.9253 | −0.384 | 0.3872 |
| Our DFT code | r2scan | 500 | Li8O17Sr4Th4H2 | 32.007 | 5 | −78588.00634 | 1.0540 2.8802 | −0.400 | 0.3862 |
| Our DFT code | r2scan | 500 | Li8O17Sr4Th4H2 | 32.007 | 5 | −78588.05868 | 1.0271 2.9525 | −0.368 | 0.3708 |
| Our DFT code | r2scan | 500 | Li8O17Sr4Th4H2 | 32.007 | 5 | −78588.09641 | 1.0131 2.9918 | −0.255 | 0.3534 |
| Our DFT code | r2scan | 500 | Li8O17Sr4Th4H2 | 32.007 | 5 | −78588.19062 | 0.8966 3.2482 | −0.219 | 0.3124 |
| Our DFT code | r2scan | 500 | Li8O17Sr4Th4H2 | 32.007 | 5 | −78588.28156 | 0.8066 3.4348 | −0.239 | 0.2798 |
| Our DFT code | r2scan | 500 | Li8O17Sr4Th4H2 | 32.007 | 5 | −78588.40845 | 0.6776 3.6576 | −0.291 | 0.3707 |
| Our DFT code | r2scan | 500 | Li8O17Sr4Th4H2 | 32.007 | 5 | −78588.54122 | 0.5246 3.7600 | −0.243 | 0.2120 |
| Our DFT code | r2scan | 500 | Li8O17Sr4Th4H2 | 32.007 | 5 | −78588.62207 | 0.3871 3.6378 | −0.118 | 0.2386 |
| Our DFT code | r2scan | 500 | Li8O17Sr4Th4H2 | 32.007 | 5 | −78588.62688 | 0.3727 3.6230 | −0.136 | 0.1555 |
| Our DFT code | r2scan | 500 | Li8O17Sr4Th4H2 | 32.007 | 5 | −78588.64827 | 0.1860 3.4316 | −0.131 | 0.2274 |
| Our DFT code | r2scan | 500 | Li8O17Sr4Th4H2 | 32.007 | 5 | −78588.74764 | −0.0316 3.1975 | −0.096 | 0.2596 |
| Our DFT code | r2scan | 500 | Li8O17Sr4Th4H2 | 32.007 | 5 | −78588.75568 | −0.0741 3.1585 | −0.090 | 0.2722 |
| Our DFT code | r2scan | 500 | Li8O17Sr4Th4H2 | 32.007 | 5 | −78588.62896 | 0.3025 3.5585 | −0.136 | 0.1143 |
| Our DFT code | r2scan | 500 | Li8O17Sr4Th4H2 | 32.007 | 5 | −78588.62898 | 0.3111 3.5655 | −0.148 | 0.1245 |
| Our DFT code | r2scan | 500 | Li8O17Sr4Th4H2 | 32.007 | 5 | −78588.62725 | 0.3414 3.5941 | −0.140 | 0.1219 |
| Our DFT code | r2scan | 500 | Li8O17Sr4Th4H2 | 32.007 | 5 | −78588.62423 | 0.3355 3.5906 | −0.180 | 0.1228 |
| Our DFT code | r2scan | 500 | Li8O17Sr4Th4H2 | 32.007 | 5 | −78588.58387 | 0.4522 3.7027 | −0.080 | 1.3398 |
| Our DFT code | r2scan | 500 | Li8O17Sr4Th4H2 | 32.007 | 5 | −78588.61492 | 0.3580 3.6136 | −0.185 | 0.3496 |
| Our DFT code | r2scan | 500 | Li8O17Sr4Th4H2 | 32.007 | 5 | −78587.69963 | 0.8245 3.1564 | −0.217 | 0.2654 |
| Our DFT code | r2scan | 500 | Li8O17Sr4Th4H2 | 32.007 | 5 | −78587.71047 | 0.9535 2.9784 | −0.213 | 0.3780 |
| Our DFT code | r2scan | 500 | Li8O17Sr4Th4H2 | 32.007 | 5 | −78587.73610 | 0.9792 2.9388 | −0.242 | 0.3855 |
| Our DFT code | r2scan | 500 | Li8O17Sr4Th4H2 | 32.007 | 5 | −78587.77873 | 1.0124 2.8946 | −0.284 | 0.3988 |
| Our DFT code | r2scan | 500 | Li8O17Sr4Th4H2 | 32.007 | 5 | −78587.84219 | 1.0434 2.8530 | −0.335 | 0.3984 |
| Our DFT code | r2scan | 500 | Li8O17Sr4Th4H2 | 32.007 | 5 | −78587.93262 | 1.0761 2.8071 | −0.388 | 0.3788 |
| Our DFT code | r2scan | 500 | Li8O17Sr4Th4H2 | 32.007 | 5 | −78588.04915 | 1.0772 2.8453 | −0.314 | 0.3736 |
| Our DFT code | r2scan | 500 | Li8O17Sr4Th4H2 | 32.007 | 5 | −78588.08628 | 1.0297 2.9540 | −0.286 | 0.3614 |
| Our DFT code | r2scan | 500 | Li8O17Sr4Th4H2 | 32.007 | 5 | −78588.16379 | 0.9293 3.1786 | −0.210 | 0.3243 |
| Our DFT code | r2scan | 500 | Li8O17Sr4Th4H2 | 32.007 | 5 | −78588.25710 | 0.8362 3.3738 | −0.262 | 0.2885 |
| Our DFT code | r2scan | 500 | Li8O17Sr4Th4H2 | 32.007 | 5 | −78588.37134 | 0.7039 3.6237 | −0.234 | 0.2559 |
| Our DFT code | r2scan | 500 | Li8O17Sr4Th4H2 | 32.007 | 5 | −78588.49922 | 0.5747 3.7713 | −0.249 | 0.2613 |
| Our DFT code | r2scan | 500 | Li8O17Sr4Th4H2 | 32.007 | 5 | −78588.60501 | 0.4359 3.6843 | −0.186 | 0.1854 |
| Our DFT code | r2scan | 500 | Li8O17Sr4Th4H2 | 32.007 | 5 | −78588.61995 | 0.3842 3.6355 | −0.121 | 0.1717 |
| Our DFT code | r2scan | 500 | Li8O17Sr4Th4H2 | 32.007 | 5 | −78588.64764 | 0.1175 3.3685 | −0.111 | 0.3124 |
| Our DFT code | r2scan | 500 | Li8O17Sr4Th4H2 | 32.007 | 5 | −78588.74393 | −0.0638 3.1687 | −0.068 | 0.2743 |
| Our DFT code | r2scan | 500 | Li8O17Sr4Th4H2 | 32.007 | 5 | −78588.75770 | −0.0755 3.1682 | −0.071 | 0.2534 |
| Our DFT code | r2scan | 500 | Li8O17Sr4Th4H2 | 32.007 | 5 | −78588.76255 | −0.0860 3.1663 | −0.075 | 0.3654 |
| Our DFT code | r2scan | 500 | Li8O17Sr4Th4H2 | 32.007 | 5 | −78588.77403 | −0.0382 3.2156 | −0.140 | 0.4962 |
| Our DFT code | r2scan | 500 | Li8O17Sr4Th4H2 | 32.007 | 5 | −78588.79251 | 0.0171 3.2659 | −0.090 | 0.2279 |
| Our DFT code | r2scan | 500 | Li8O17Sr4Th4H2 | 32.007 | 5 | −78588.81437 | 0.0720 3.3272 | −0.154 | 0.3242 |
| Our DFT code | r2scan | 500 | Li8O17Sr4Th4H2 | 32.007 | 5 | −78588.83405 | 0.1560 3.4166 | −0.144 | 0.3382 |
| Our DFT code | r2scan | 500 | Li8O17Sr4Th4H2 | 32.007 | 5 | −78588.86557 | 0.2478 3.5079 | −0.204 | 0.2755 |
| Our DFT code | r2scan | 500 | Li8O17Sr4Th4H2 | 32.007 | 5 | −78588.90897 | 0.3544 3.6119 | −0.176 | 0.2809 |
| Our DFT code | r2scan | 500 | Li8O17Sr4Th4H2 | 32.007 | 5 | −78588.94599 | 0.4352 3.6861 | −0.154 | 0.2653 |
| Our DFT code | r2scan | 500 | Li8O17Sr4Th4H2 | 32.007 | 5 | −78588.96783 | 0.3830 3.6364 | −0.164 | 0.2725 |
| Our DFT code | r2scan | 500 | Li8O17Sr4Th4H2 | 32.007 | 5 | −78588.98693 | 0.3361 3.5897 | −0.165 | 0.2840 |
| Our DFT code | r2scan | 500 | Li8O17Sr4Th4H2 | 32.007 | 5 | −78587.69907 | 0.8311 3.1437 | −0.220 | 0.2630 |
| Our DFT code | r2scan | 500 | Li8O17Sr4Th4H2 | 32.007 | 5 | −78587.70923 | 0.8453 3.1220 | −0.220 | 0.2651 |
| Our DFT code | r2scan | 500 | Li8O17Sr4Th4H2 | 32.007 | 5 | −78587.74988 | 0.8756 3.0947 | −0.222 | 0.2649 |
| Our DFT code | r2scan | 500 | Li8O17Sr4Th4H2 | 32.007 | 5 | −78587.81239 | 0.9033 3.0716 | −0.229 | 0.2650 |
| Our DFT code | r2scan | 500 | Li8O17Sr4Th4H2 | 32.007 | 5 | −78587.90289 | 0.9331 3.0548 | −0.208 | 0.5553 |
| Our DFT code | r2scan | 500 | Li8O17Sr4Th4H2 | 32.007 | 5 | −78587.95528 | 0.9165 3.0987 | −0.230 | 0.3669 |
| Our DFT code | r2scan | 500 | Li8O17Sr4Th4H2 | 32.007 | 5 | −78588.07649 | 0.9288 3.1084 | −0.199 | 0.2957 |
| Our DFT code | r2scan | 500 | Li8O17Sr4Th4H2 | 32.007 | 5 | −78588.13783 | 0.8947 3.2077 | −0.190 | 0.4048 |
| Our DFT code | r2scan | 500 | Li8O17Sr4Th4H2 | 32.007 | 5 | −78588.16796 | 0.8542 3.3047 | −0.231 | 0.3977 |
| Our DFT code | r2scan | 500 | Li8O17Sr4Th4H2 | 32.007 | 5 | −78588.21557 | 0.8051 3.4088 | −0.270 | 0.3813 |
| Our DFT code | r2scan | 500 | Li8O17Sr4Th4H2 | 32.007 | 5 | −78588.32235 | 0.7597 3.4950 | −0.305 | 0.5350 |
| Our DFT code | r2scan | 500 | Li8O17Sr4Th4H2 | 32.007 | 5 | −78588.59772 | 0.6430 3.6523 | −0.433 | 0.3496 |
| Our DFT code | r2scan | 500 | Li8O17Sr4Th4H2 | 32.007 | 5 | −78588.65586 | 0.5831 3.6781 | −0.334 | 0.3096 |
| Our DFT code | r2scan | 500 | Li8O17Sr4Th4H2 | 32.007 | 5 | −78588.98976 | 0.2254 3.4652 | −0.233 | 1.6153 |
| Our DFT code | r2scan | 500 | Li8O17Sr4Th4H2 | 32.007 | 5 | −78587.70052 | 0.8302 3.1453 | −0.219 | 0.2626 |
| Our DFT code | r2scan | 500 | Li8O17Sr4Th4H2 | 32.007 | 5 | −78587.72941 | 0.8438 3.1480 | −0.216 | 0.3108 |
| Our DFT code | r2scan | 500 | Li8O17Sr4Th4H2 | 32.007 | 5 | −78587.78503 | 0.8652 3.1377 | −0.222 | 0.3060 |
| Our DFT code | r2scan | 500 | Li8O17Sr4Th4H2 | 32.007 | 5 | −78587.84279 | 0.8411 3.2128 | −0.233 | 0.2406 |
| Our DFT code | r2scan | 500 | Li8O17Sr4Th4H2 | 32.007 | 5 | −78587.96219 | 0.8704 3.1980 | −0.224 | 0.3510 |
| Our DFT code | r2scan | 500 | Li8O17Sr4Th4H2 | 32.007 | 5 | −78588.09067 | 0.8329 3.3043 | −0.223 | 0.3885 |
| Our DFT code | r2scan | 500 | Li8O17Sr4Th4H2 | 32.007 | 5 | −78588.24112 | 0.7299 3.5279 | −0.197 | 0.4947 |
| Our DFT code | r2scan | 500 | Li8O17Sr4Th4H2 | 32.007 | 5 | −78588.43430 | 0.6141 3.7418 | −0.101 | 1.1770 |
| Our DFT code | r2scan | 500 | Li8O17Sr4Th4H2 | 32.007 | 5 | −78588.47418 | 0.5621 3.7774 | 0.014 | 1.7782 |
| Our DFT code | r2scan | 500 | Li8O17Sr4Th4H2 | 32.007 | 5 | −78588.47064 | 0.5770 3.7776 | 0.000 | 1.7412 |
| Our DFT code | r2scan | 500 | Li8O17Sr4Th4H2 | 32.007 | 5 | −78588.49362 | 0.5796 3.7805 | −0.050 | 1.8374 |
| Our DFT code | r2scan | 500 | Li8O17Sr4Th4H2 | 32.007 | 5 | −78588.54211 | 0.5526 3.7650 | −0.119 | 1.5157 |
| Our DFT code | r2scan | 500 | Li8O17Sr4Th4H2 | 32.007 | 5 | −78588.71488 | 0.4502 3.6825 | −0.352 | 0.2590 |
| Our DFT code | r2scan | 500 | Li8O17Sr4Th4H2 | 32.007 | 5 | −78589.13835 | 0.3856 3.5839 | −0.393 | 0.9522 |
| Our DFT code | r2scan | 500 | Li8O17Sr4Th4H2 | 32.007 | 5 | −78587.69964 | 0.8338 3.1327 | −0.219 | 0.2723 |
| Our DFT code | r2scan | 500 | Li8O17Sr4Th4H2 | 32.007 | 5 | −78587.73459 | 0.8654 3.1034 | −0.222 | 0.2612 |
| Our DFT code | r2scan | 500 | Li8O17Sr4Th4H2 | 32.007 | 5 | −78587.79729 | 0.8974 3.0755 | −0.229 | 0.2653 |
| Our DFT code | r2scan | 500 | Li8O17Sr4Th4H2 | 32.007 | 5 | −78587.90036 | 0.9363 3.0353 | −0.231 | 0.3261 |
| Our DFT code | r2scan | 500 | Li8O17Sr4Th4H2 | 32.007 | 5 | −78587.96751 | 0.9515 3.0285 | −0.227 | 0.3580 |
| Our DFT code | r2scan | 500 | Li8O17Sr4Th4H2 | 32.007 | 5 | −78588.00825 | 0.9267 3.0965 | −0.212 | 0.3715 |
| Our DFT code | r2scan | 500 | Li8O17Sr4Th4H2 | 32.007 | 5 | −78588.09458 | 0.9168 3.1402 | −0.189 | 0.2758 |
| Our DFT code | r2scan | 500 | Li8O17Sr4Th4H2 | 32.007 | 5 | −78588.15672 | 0.8757 3.2436 | −0.188 | 0.2561 |
| Our DFT code | r2scan | 500 | Li8O17Sr4Th4H2 | 32.007 | 5 | −78588.21590 | 0.8266 3.3527 | −0.216 | 0.3318 |
| Our DFT code | r2scan | 500 | Li8O17Sr4Th4H2 | 32.007 | 5 | −78588.27064 | 0.7644 3.4691 | −0.240 | 0.3722 |
| Our DFT code | r2scan | 500 | Li8O17Sr4Th4H2 | 32.007 | 5 | −78588.32528 | 0.6853 3.5909 | −0.250 | 0.3228 |
| Our DFT code | r2scan | 500 | Li8O17Sr4Th4H2 | 32.007 | 5 | −78588.47274 | 0.5588 3.7250 | −0.253 | 0.3004 |
| Our DFT code | r2scan | 500 | Li8O17Sr4Th4H2 | 32.007 | 5 | −78588.62313 | 0.3220 3.5512 | −0.167 | 0.2709 |
| Our DFT code | r2scan | 500 | Li8O17Sr4Th4H2 | 32.007 | 5 | −78588.77608 | 0.2137 3.3826 | −0.096 | 0.3780 |
| Our DFT code | r2scan | 500 | Li8O17Sr4Th4H2 | 32.007 | 5 | −78587.70242 | 0.8396 3.1250 | −0.219 | 0.2749 |
| Our DFT code | r2scan | 500 | Li8O17Sr4Th4H2 | 32.007 | 5 | −78587.72321 | 0.9737 2.9372 | −0.257 | 0.3618 |
| Our DFT code | r2scan | 500 | Li8O17Sr4Th4H2 | 32.007 | 5 | −78587.77120 | 1.0059 2.8996 | −0.304 | 0.3765 |
| Our DFT code | r2scan | 500 | Li8O17Sr4Th4H2 | 32.007 | 5 | −78587.84752 | 1.0526 2.8385 | −0.348 | 0.3901 |
| Our DFT code | r2scan | 500 | Li8O17Sr4Th4H2 | 32.007 | 5 | −78587.95738 | 1.0918 2.7941 | −0.368 | 0.4003 |
| Our DFT code | r2scan | 500 | Li8O17Sr4Th4H2 | 32.007 | 5 | −78588.05080 | 1.0817 2.8437 | −0.257 | 0.3997 |
| Our DFT code | r2scan | 500 | Li8O17Sr4Th4H2 | 32.007 | 5 | −78588.07388 | 1.0485 2.9255 | −0.179 | 0.4176 |
| Our DFT code | r2scan | 500 | Li8O17Sr4Th4H2 | 32.007 | 5 | −78588.11224 | 1.0079 3.0148 | −0.187 | 0.4086 |
| Our DFT code | r2scan | 500 | Li8O17Sr4Th4H2 | 32.007 | 5 | −78588.17161 | 0.9420 3.1558 | −0.199 | 0.3899 |
| Our DFT code | r2scan | 500 | Li8O17Sr4Th4H2 | 32.007 | 5 | −78588.25430 | 0.8581 3.3220 | −0.228 | 0.3685 |
| Our DFT code | r2scan | 500 | Li8O17Sr4Th4H2 | 32.007 | 5 | −78588.36825 | 0.7648 3.4921 | −0.270 | 0.3421 |
| Our DFT code | r2scan | 500 | Li8O17Sr4Th4H2 | 32.007 | 5 | −78588.51550 | 0.6715 3.6382 | −0.309 | 0.3186 |
| Our DFT code | r2scan | 500 | Li8O17Sr4Th4H2 | 32.007 | 5 | −78588.66631 | 0.5783 3.7397 | −0.329 | 0.2759 |
| Our DFT code | r2scan | 500 | Li8O17Sr4Th4H2 | 32.007 | 5 | −78588.74854 | 0.4589 3.6922 | −0.237 | 0.1926 |
| Our DFT code | r2scan | 500 | Li8O17Sr4Th4H2 | 32.007 | 5 | −78588.74890 | 0.4566 3.6900 | −0.236 | 0.1922 |
| Our DFT code | r2scan | 500 | Li8O17Sr4Th4H2 | 32.007 | 5 | −78588.69004 | 0.1250 3.3602 | −0.084 | 0.1969 |
| Our DFT code | r2scan | 500 | Li8O17Sr4Th4H2 | 32.007 | 5 | −78588.64177 | 0.1232 3.3203 | −0.146 | 0.2464 |
| Our DFT code | r2scan | 500 | Li8O17Sr4Th4H2 | 32.007 | 5 | −78588.62381 | 0.1842 3.3947 | −0.193 | 0.1732 |
| Our DFT code | r2scan | 500 | Li8O17Sr4Th4H2 | 32.007 | 5 | −78588.76182 | 0.4135 3.6467 | −0.270 | 0.1584 |
| Our DFT code | r2scan | 500 | Li8O17Sr4Th4H2 | 32.007 | 5 | −78588.69529 | 0.1272 3.3704 | −0.136 | 0.1825 |
| Our DFT code | r2scan | 500 | Li8O17Sr4Th4H2 | 32.007 | 5 | −78589.18311 | 0.2053 3.3522 | −0.316 | 0.4550 |
| Our DFT code | r2scan | 500 | Li8O17Sr4Th4H2 | 32.007 | 11 | −78588.70935 | 0.3170 3.5092 | −0.297 | 0.2230 |
| Our DFT code | r2scan | 500 | Li8O16Sr4Th4 | 35.008 | 11 | −77987.30979 | 0.4344 3.6285 | −0.205 | 0.0172 |
| Our DFT code | r2scan | 500 | Li8O17Sr4Th4H2 | 32.007 | 11 | −78588.76199 | 0.4136 3.6468 | −0.270 | 0.1583 |
| Our DFT code | r2scan | 500 | Li8O17Sr4Th4H2 | 32.007 | 11 | −78589.18327 | 0.2051 3.3522 | −0.316 | 0.4550 |

Further known sources of error: the slab's atoms that were held still.
